# Thermal expansion and heat capacity: SrEuCdSe3O9, polymorph F2

The nominal charges in SrEuCdSe3O9 are Sr +2, Eu +2, Cd +2, Se +4 and O -2.

The phonons here are calculated in the learned interatomic potential that was used for the structure search.

Polymorph F2's values are those of ordering F2-80 (P1, 60 atoms) alone. It stands for 99% of the weight at 300 K, which is its own and that of any other orderings that weren't calculated and are assigned to it. It is periodic, so disorder among the sites isn't included.

## Polymorph F2

The ordering (P1, 60 atoms) was taken from DFT and relaxed again in the learned potential, since phonons need a structure at rest in the forces that are used. Its volume went from 14.478 to 14.685 Å³ per atom, a change of 1.4%, and the furthest that an atom moved within the cell was 0.179 Å. The conventional cell is then a = 6.507, b = 10.390 and c = 13.805 Å, with α = 89.6°, β = 77.4° and γ = 75.6°.

The force constants come from moving each of the 60 atoms of the primitive cell by ±0.02 Å along three axes, in a supercell of 2760 atoms whose shortest repeat is 36.5 Å. On a mesh of 10×6×4 wave vectors, which avoids Γ, the frequencies reach 25.56 THz and average 9.81 THz. As interpolated, the lowest is imaginary, at 0.71i THz, and the 0.24% of the modes that are imaginary or under 0.1 THz are left out of every sum.

The softest interpolated modes were calculated again in supercells that hold their wave vectors, which are given in the conventional cell's reciprocal axes.

| q | Atoms in the supercell | Lowest mode as interpolated (THz) | Calculated directly (THz) |
| --- | --- | --- | --- |
| (1/2, 0, 1/2) | 120 | 0.72i | 0.73i |

The harmonic modes give the following.

| T (K) | Heat capacity at a fixed cell (J/(K mol of atoms)) | Vibrational entropy (J/(K mol of atoms)) |
| --- | --- | --- |
| 50 | 5.44 | 3.03 |
| 100 | 10.92 | 8.66 |
| 150 | 14.18 | 13.75 |
| 200 | 16.48 | 18.17 |
| 250 | 18.21 | 22.04 |
| 300 | 19.53 | 25.48 |
| 350 | 20.54 | 28.57 |
| 400 | 21.32 | 31.36 |
| 450 | 21.92 | 33.91 |
| 500 | 22.39 | 36.24 |
| 600 | 23.06 | 40.39 |
| 700 | 23.50 | 43.98 |
| 800 | 23.80 | 47.14 |
| 900 | 24.01 | 49.95 |
| 1000 | 24.17 | 52.49 |

As a test, six supercells were drawn from the harmonic phonons' own distribution of displacements, with zero-point motion. This is the rms force that the harmonic constants miss in them, as a share of the whole, at the first of 100, 300 and 600 K where it passes 40%. The test's supercell is smaller than the phonons', and has harmonic constants of its own. A large share need not shift an element's mean frequency much.

| T (K) | All atoms of F2 | O | Se | Sr | Cd | Eu |
| --- | --- | --- | --- | --- | --- | --- |
| 300 | 38% | 40% | 28% | 37% | 74% | 30% |
| 600 | 57% | 59% | 41% | 51% | 89% | 49% |

Polymorph F2's thermal expansion couldn't be calculated. It has atoms that moved by 0.64 Å under one sign of the zz strain and 0.04 Å under the other, and so fell into another minimum, which spoils the derivatives with strain. With the force constants interpolated between the supercell's own wave vectors, F2 has imaginary modes down to 0.72i THz, which are left out of any sum that meets them. At q = (1/2, 0, 1/2) in the conventional cell's reciprocal axes, interpolation gives 0.72i THz, and a supercell that holds that wave vector gives 0.73i THz. So the structure may distort when cold, and values that hang on the lowest modes are unsure. The potential has no spins, so magnetic order, its heat capacity and its coupling to the lattice are left out. In F2 57% of the rms force at 600 K isn't harmonic, so its values at that temperature and above are rough. For Cd in F2 74% of the rms force isn't harmonic at 300 K, so that element's motion is rough from there. No separate long-range electric term is added to the phonons, so the splitting of longitudinal from transverse optical modes is missing at Γ and rough near it. Values above room temperature assume that the phase survives.
